# Charges and bonding: Sn5PbCO4, polymorph S105

Calculated with VASP (r²SCAN+rVV10 and r²SCAN).

The nominal charges in Sn5PbCO4 are Sn +2, Pb +2, C -4 and O -2.

Charges and bonding of Sn5PbCO4 in polymorph S105
Structure: S75 (P1), 44 atoms
Method: Bader basins of the density in r²SCAN with rVV10, by critic2

Bader charges (e) and basin volumes (Å³), as each element's mean (± is the change with lighter settings, and at least 0.01)
Sn: +0.53 ± 0.01, nominal charge +2, volume 27.9, sites from -0.10 to +1.42
Pb: +0.20 ± 0.01, nominal charge +2, volume 32.6, sites from +0.16 to +0.25
C: +2.32 ± 0.01, nominal charge -4, volume 3.2, sites from +2.31 to +2.33
O: -1.29 ± 0.01, nominal charge -2, volume 14.9, sites from -1.33 to -1.25
Nominal charges are assumed with the formula, for every polymorph alike, and need not be this structure's oxidation states

Hirshfeld charges (e), as each element's mean
Sn +0.15, Pb +0.09, C +0.22, O -0.26

Least density on the line between neighbours (e/Å³), as a mean, with their mean distance and the ELF there
C–O: 2.42 at 1.29 Å, ELF 0.78
Sn–O: 0.48 at 2.23 Å, ELF 0.22
Sn–Pb: 0.19 at 3.21 Å, ELF 0.36
Sn–Sn: 0.19 at 3.24 Å, ELF 0.41

Range of the smooth density's electrostatic energy at the nuclei, among each element's sites (eV; not core levels: no exchange, correlation or one-centre terms)
Sn 0.62, Pb 0.11, C 0.44, O 1.58

Wall time and hardware
Rough PBE steps, only to start the orbitals (for the charges), in VASP at 600 eV, 44 atoms of S75 (P1), 26 k-points, 268 bands: 1811 s on 16 CPU cores (AMD EPYC)
r²SCAN+rVV10, self-consistent (for the charges), in VASP at 600 eV, 44 atoms of S75 (P1), 26 k-points, 268 bands: 2200 s on 16 CPU cores (AMD EPYC)
r²SCAN+rVV10, ELF of converged orbitals (for the charges), in VASP at 600 eV, 44 atoms of S75 (P1), 26 k-points, 268 bands: 29 s on 16 CPU cores (AMD EPYC)
Rough PBE steps, only to start the orbitals (for the charges' error bars), in VASP at 500 eV, 44 atoms of S75 (P1), 10 k-points, 268 bands: 513 s on 16 CPU cores (AMD EPYC)
r²SCAN, self-consistent (for the charges' error bars), in VASP at 500 eV, 44 atoms of S75 (P1), 10 k-points, 268 bands: 668 s on 16 CPU cores (AMD EPYC)
Bader basins in critic2, 44 atoms of S75 (P1), grid 120×120×216: 8.5 s with 16 CPU threads (AMD EPYC)
Hirshfeld charges in critic2, 44 atoms of S75 (P1), grid 120×120×216: 17.3 s with 16 CPU threads (AMD EPYC)
